# A search for the first reaction for F2-1: Na13Li5Cu4Ag2Cl24

Its self-consistent runs, the preliminary ones and those for corrections included. Energies and band edges depend on the cutoff and k-points, and different programs and functionals share no zero
| Program | Functional | Cutoff (eV) | Cell | Å³/atom | k-points | Energy (eV) | Pressure (GPa) | Largest force (eV/Å) |
| --- | --- | --- | --- | --- | --- | --- | --- | --- |
| VASP | r2scan+rvv10 (spin) | 500 | Ag1Cl1 | 21.444 | 10 | −25.80402 |  | 0.0000 |
| VASP | r2scan+rvv10 | 600 | Ag1Cl1 | 20.829 | 8 | −25.82017 | 0.029 | 0.0000 |
| VASP | r2scan+rvv10 | 600 | Ag1Cl1 | 20.829 | 29 | −25.83056 | 0.046 | 0.0000 |
| VASP | r2scan+rvv10 (spin) | 500 | Cl4Cu3 | 20.841 | 8 | −59.62369 |  | 0.0148 |
| VASP | r2scan+rvv10 | 600 | Cl4Cu3 | 20.210 | 12 | −59.58396 | −0.015 | 0.0041 |
| VASP | r2scan+rvv10 (spin) | 500 | Cl4Cu3 | 20.210 | 18 | −59.60930 |  | 0.0197 |
| VASP | r2scan+rvv10 | 500 | Cl4Cu3 | 20.210 | 18 | −59.59861 |  | 0.0186 |
| VASP | r2scan+rvv10 (spin) | 500 | Cl4Cu3 | 20.210 | 18 | −59.60930 |  | 0.0210 |
| VASP | r2scan+rvv10 (spin) | 500 | Cl4Cu3 | 20.210 | 21 | −59.60930 |  | 0.0203 |
| VASP | r2scan+rvv10 (spin) | 600 | Cl4Cu3 | 20.210 | 48 | −59.61347 | 0.206 | 0.0221 |
| VASP | r2scan+rvv10 (spin) | 500 | Li1Cl1 | 16.998 | 10 | −14.03082 |  | 0.0000 |
| VASP | r2scan+rvv10 | 600 | Li1Cl1 | 16.451 | 10 | −14.03993 | −0.006 | 0.0000 |
| VASP | r2scan+rvv10 | 600 | Li1Cl1 | 16.451 | 35 | −14.04104 | 0.012 | 0.0000 |
| VASP | r2scan+rvv10 (spin) | 500 | Na1Cl1 | 21.943 | 10 | −13.30872 |  | 0.0000 |
| VASP | r2scan+rvv10 | 600 | Na1Cl1 | 21.407 | 8 | −13.31157 | 0.001 | 0.0000 |
| VASP | r2scan+rvv10 | 600 | Na1Cl1 | 21.407 | 22 | −13.31332 | 0.087 | 0.0000 |
| VASP | r2scan+rvv10 | 600 | O1H2 | 650.000 | 1 | −15.06426 | −0.002 | 0.0012 |
| VASP | r2scan+rvv10 (spin) | 500 | H24O12 | 7.553 | 6 | −189.25167 |  | 0.1471 |
| VASP | r2scan+rvv10 | 600 | H24O12 | 7.623 | 6 | −189.36414 | 0.038 | 0.0126 |
| VASP | r2scan+rvv10 | 600 | H24O12 | 7.623 | 16 | −189.36403 | −0.232 | 0.0126 |
| VASP | r2scan+rvv10 (spin) | 500 | H24O12 | 7.799 | 6 | −189.14530 |  | 0.1302 |
| VASP | r2scan+rvv10 | 600 | H24O12 | 7.701 | 6 | −189.29032 | 0.011 | 0.0062 |
| VASP | r2scan+rvv10 | 600 | H24O12 | 7.701 | 18 | −189.29003 | −0.193 | 0.0065 |
| VASP | r2scan+rvv10 (spin) | 500 | H8O4 | 6.227 | 12 | −63.04217 |  | 0.1829 |
| VASP | r2scan+rvv10 | 600 | H8O4 | 6.064 | 12 | −63.09340 | 0.126 | 0.0226 |
| VASP | r2scan+rvv10 | 600 | H8O4 | 6.064 | 40 | −63.09294 | −0.169 | 0.0225 |
| VASP | r2scan+rvv10 (spin) | 500 | Li4H8Cl4O4 | 11.074 | 12 | −119.66492 |  | 0.1996 |
| VASP | r2scan+rvv10 | 600 | Li4H8Cl4O4 | 10.821 | 7 | −119.73943 | −0.041 | 0.0154 |
| VASP | r2scan+rvv10 | 600 | Li4H8Cl4O4 | 10.821 | 26 | −119.74106 | −0.114 | 0.0152 |
| VASP | r2scan+rvv10 (spin) | 500 | Na3Ag1Cl4 | 21.967 | 8 | −65.69444 |  | 0.0060 |
| VASP | r2scan+rvv10 | 600 | Na3Ag1Cl4 | 21.201 | 5 | −65.72911 | 0.034 | 0.0009 |
| VASP | r2scan+rvv10 | 600 | Na3Ag1Cl4 | 21.201 | 20 | −65.74154 | 0.103 | 0.0002 |
| VASP | r2scan+rvv10 (spin) | 500 | Cu4Li2Cl8 | 18.862 | 10 | −112.12367 |  | 0.1153 |
| VASP | r2scan+rvv10 (spin) | 600 | Cu4Li2Cl8 | 18.596 | 10 | −112.15432 | 0.018 | 0.0050 |
| VASP | r2scan+rvv10 (spin) | 600 | Cu4Li2Cl8 | 18.596 | 34 | −112.15460 | 0.037 | 0.0049 |
| VASP | r2scan+rvv10 | 500 | Cu4Li2Cl8 | 18.596 | 14 | −111.89604 |  | 0.1055 |
| VASP | r2scan+rvv10 (spin) | 500 | Cu4Li2Cl8 | 18.596 | 14 | −112.14172 |  | 0.0051 |
| VASP | r2scan+rvv10 (spin) | 500 | Cu4Li2Cl8 | 18.596 | 14 | −112.14172 |  | 0.0041 |
| VASP | r2scan+rvv10 (spin) | 500 | Cu4Li2Cl8 | 18.596 | 14 | −112.12826 |  | 0.0262 |
| VASP | r2scan+rvv10 (spin) | 500 | Cu8Li4Cl16 | 18.596 | 11 | −224.27353 |  | 0.0242 |
| VASP | r2scan+rvv10 (spin) | 500 | Cu4Li2Cl8 | 18.596 | 17 | −112.14204 |  | 0.0056 |
| VASP | r2scan+rvv10 (spin) | 600 | Cu4Li2Cl8 | 18.596 | 24 | −112.15414 | 0.043 | 0.0048 |
| VASP | r2scan+rvv10 (spin) | 500 | Na5Cl6Li1 | 21.153 | 10 | −80.46149 |  | 0.0303 |
| VASP | r2scan+rvv10 | 600 | Na5Cl6Li1 | 20.565 | 8 | −80.49197 | 0.021 | 0.0051 |
| VASP | r2scan+rvv10 | 600 | Na5Cl6Li1 | 20.565 | 33 | −80.49394 | 0.132 | 0.0044 |
| VASP | r2scan+rvv10 (spin) | 500 | Li4H16Cl4O8 | 9.796 | 10 | −182.97882 |  | 0.2201 |
| VASP | r2scan+rvv10 | 600 | Li4H16Cl4O8 | 9.562 | 7 | −183.10830 | 0.045 | 0.0336 |
| VASP | r2scan+rvv10 | 600 | Li4H16Cl4O8 | 9.562 | 24 | −183.10940 | −0.078 | 0.0332 |
| VASP | r2scan+rvv10 (spin) | 500 | Na4Ag1Cl5 | 21.953 | 9 | −78.99298 |  | 0.0196 |
| VASP | r2scan+rvv10 | 600 | Na4Ag1Cl5 | 21.235 | 6 | −79.04038 | 0.027 | 0.0055 |
| VASP | r2scan+rvv10 | 600 | Na4Ag1Cl5 | 21.235 | 24 | −79.04190 | 0.128 | 0.0052 |
| VASP | r2scan+rvv10 (spin) | 500 | Na2Ag1Cl3 | 21.952 | 15 | −52.37664 |  | 0.0196 |
| VASP | r2scan+rvv10 | 600 | Na2Ag1Cl3 | 21.142 | 8 | −52.41677 | 0.049 | 0.0062 |
| VASP | r2scan+rvv10 | 600 | Na2Ag1Cl3 | 21.142 | 34 | −52.41756 | 0.143 | 0.0062 |
